# A search for the full decomposition for S6: PtPb3Cl10

Its self-consistent runs, the preliminary ones and those for corrections included. Energies and band edges depend on the cutoff and k-points, and different programs and functionals share no zero
| Program | Functional | Cutoff (eV) | Cell | Å³/atom | k-points | Energy (eV) | Pressure (GPa) | Largest force (eV/Å) |
| --- | --- | --- | --- | --- | --- | --- | --- | --- |
| VASP | r2scan+rvv10 (spin) | 500 | Pb4Cl8 | 26.888 | 8 | −285.51118 |  | 0.0285 |
| VASP | r2scan+rvv10 | 600 | Pb4Cl8 | 25.829 | 6 | −285.58023 | −0.005 | 0.0029 |
| VASP | r2scan+rvv10 | 600 | Pb4Cl8 | 25.829 | 18 | −285.58314 | 0.064 | 0.0036 |
| VASP | r2scan+rvv10 (spin) | 500 | Pt2Pb2Cl12 | 25.897 | 7 | −297.76150 |  | 0.0985 |
| VASP | r2scan+rvv10 | 600 | Pt2Pb2Cl12 | 25.038 | 5 | −297.96430 | 0.009 | 0.0090 |
| VASP | r2scan+rvv10 | 600 | Pt2Pb2Cl12 | 25.010 | 5 | −297.96437 | 0.005 | 0.0007 |
| VASP | r2scan+rvv10 | 600 | Pt2Pb2Cl12 | 25.010 | 24 | −297.96611 | 0.079 | 0.0021 |
| VASP | r2scan+rvv10 (spin) | 500 | Pt2Pb2 | 22.504 | 15 | −214.39998 |  | 0.0000 |
| VASP | r2scan+rvv10 | 600 | Pt2Pb2 | 21.994 | 15 | −214.43581 | −0.020 | 0.0000 |
| VASP | r2scan+rvv10 (spin) | 500 | Pt2Pb2 | 21.994 | 40 | −214.39639 |  | 0.0000 |
| VASP | r2scan+rvv10 | 500 | Pt2Pb2 | 21.994 | 40 | −214.39640 |  | 0.0000 |
| VASP | r2scan+rvv10 | 600 | Pt2Pb2 | 21.994 | 120 | −214.38439 | 0.142 | 0.0000 |
| VASP | r2scan+rvv10 (spin) | 500 | Pt2Pb8 | 27.845 | 6 | −548.29354 |  | 0.1603 |
| VASP | r2scan+rvv10 | 600 | Pt2Pb8 | 26.887 | 9 | −548.32491 | 0.018 | 0.0053 |
| VASP | r2scan+rvv10 | 600 | Pt2Pb8 | 26.887 | 30 | −548.24025 | 0.390 | 0.0472 |
